# Photoelasticity for S1: CsRbAgBrF2

Its self-consistent runs, the preliminary ones and those for corrections included. Energies and band edges depend on the cutoff and k-points, and different programs and functionals share no zero. A gap that is reported also takes in k-points off these meshes
| Program | Functional | Cutoff (eV) | Cell | Å³/atom | k-points | Energy (eV) | Band edges on its mesh (eV) | Pressure (GPa) | Largest force (eV/Å) |
| --- | --- | --- | --- | --- | --- | --- | --- | --- | --- |
| VASP | r2scan+rvv10 | 600 | Cs2Rb2Ag2Br2F4 | 24.912 | 12 | −184.02088 |  | −0.006 | 0.0309 |
| Our DFT code | r2scan+rvv10 | 500 | Cs2Rb2Ag2Br2F4 | 24.912 | 12 | −41958.39214 | 4.8571 7.7937 | −0.101 | 0.0288 |
| Our DFT code | r2scan+rvv10 | 500 | Cs2Rb2Ag2Br2F4 | 24.828 | 12 | −41958.39277 | 4.9031 7.8396 | 0.011 | 0.0091 |
| Our DFT code | r2scan+rvv10 | 500 | Cs2Rb2Ag2Br2F4 | 24.828 | 32 | −41958.39297 | 4.9030 7.8396 | 0.010 | 0.0091 |
| Our DFT code | r2scan+rvv10 | 500 | Cs2Rb2Ag2Br2F4 | 24.828 | 12 | −41958.39277 | 4.9031 7.8396 |  |  |
| Our DFT code | r2scan+rvv10 | 500 | Cs2Rb2Ag2Br2F4 | 24.828 | 16 | −41958.39297 |  |  | 0.0091 |
| Our DFT code | r2scan | 500 | Cs2Rb2Ag2Br2F4 | 24.828 | 26 | −41973.49333 | 4.9227 7.9251 |  |  |
| Our DFT code | r2scan+rvv10 | 500 | Cs2Rb2Ag2Br2F4 | 24.828 | 24 | −41958.39284 |  | 0.010 | 0.0091 |
| Our DFT code | r2scan+rvv10 | 500 | Cs2Rb2Ag2Br2F4 | 25.197 | 30 | −41958.37109 |  | −0.362 | 0.1500 |
| Our DFT code | r2scan+rvv10 | 500 | Cs2Rb2Ag2Br2F4 | 24.452 | 30 | −41958.36953 |  | 0.470 | 0.1506 |
| Our DFT code | r2scan+rvv10 | 500 | Cs2Rb2Ag2Br2F4 | 25.197 | 28 | −41958.37197 |  | −0.520 | 0.1100 |
| Our DFT code | r2scan+rvv10 | 500 | Cs2Rb2Ag2Br2F4 | 24.452 | 28 | −41958.36965 |  | 0.653 | 0.1160 |
| Our DFT code | r2scan+rvv10 | 500 | Cs2Rb2Ag2Br2F4 | 25.197 | 28 | −41958.37814 |  | −0.488 | 0.0529 |
| Our DFT code | r2scan+rvv10 | 500 | Cs2Rb2Ag2Br2F4 | 24.452 | 28 | −41958.37713 |  | 0.583 | 0.0717 |
| Our DFT code | r2scan | 500 | Cs2Rb2Ag2Br2F4 | 24.828 | 53 | −41973.49330 | 4.9227 7.9251 |  |  |
| Our DFT code | r2scan | 500 | Cs2Rb2Ag2Br2F4 | 25.197 | 53 | −41973.50420 | 4.7675 7.7616 |  |  |
| Our DFT code | r2scan | 500 | Cs2Rb2Ag2Br2F4 | 24.452 | 53 | −41973.44944 | 5.0822 8.0948 |  |  |
| Our DFT code | r2scan | 500 | Cs2Rb2Ag2Br2F4 | 25.197 | 53 | −41973.50614 | 4.7177 7.7295 |  |  |
| Our DFT code | r2scan | 500 | Cs2Rb2Ag2Br2F4 | 24.452 | 53 | −41973.45203 | 5.1301 8.1227 |  |  |
| Our DFT code | r2scan | 500 | Cs2Rb2Ag2Br2F4 | 25.197 | 53 | −41973.50835 | 4.7765 7.7404 |  |  |
| Our DFT code | r2scan | 500 | Cs2Rb2Ag2Br2F4 | 24.452 | 53 | −41973.45430 | 5.0758 8.1181 |  |  |
